# A search under pressure: Si3SnHgSe9

DFT here is VASP in r²SCAN+rVV10.

P1 at 12 GPa, as DFT relaxed it:
C2/m; a 11.417, b 10.627, c 9.815, α 90.0, β 113.2, γ 90.0
Si 8j 0.333 0.667 0.663
Si 4g 0.000 0.671 0.000
Sn 4i 0.840 0.500 0.660
Hg 4i 0.614 0.500 0.954
Se 8j 0.165 0.180 0.582
Se 4i 0.848 0.500 0.934
Se 8j 0.010 0.320 0.755
Se 4i 0.831 0.500 0.391
Se 8j 0.821 0.197 0.898
Se 4i 0.520 0.500 0.312
Si has 6 Se at 2.36–2.48 Å; Sn has 6 Se at 2.60–2.66 Å; Hg has 4 Se at 2.46–2.75 Å.

VASP's OSZICAR for P1 at 12 GPa, and the stress from its OUTCAR, to which the script adds a correction for the finite basis (the Pulay stress):
       N       E                     dE             d eps       ncg     rms          rms(c)
DAV:   1    -0.459285395767E+03   -0.45929E+03   -0.51538E+00  4432   0.123E+01    0.464E+00
DAV:   2    -0.459244345214E+03    0.41051E-01   -0.70790E-01  5176   0.661E+00    0.352E+00
DAV:   3    -0.459246998798E+03   -0.26536E-02   -0.17321E-01  5272   0.218E+00    0.122E+00
DAV:   4    -0.459245672674E+03    0.13261E-02   -0.26337E-02  5056   0.145E+00    0.850E-01
DAV:   5    -0.459245946290E+03   -0.27362E-03   -0.47544E-03  5296   0.349E-01    0.272E-01
DAV:   6    -0.459245708049E+03    0.23824E-03   -0.89302E-04  4848   0.258E-01    0.117E-01
DAV:   7    -0.459245720937E+03   -0.12888E-04   -0.40414E-04  5176   0.888E-02    0.596E-02
DAV:   8    -0.459245708057E+03    0.12880E-04   -0.21214E-05  2600   0.471E-02    0.157E-02
DAV:   9    -0.459245696696E+03    0.11360E-04   -0.48986E-06  2208   0.348E-02    0.529E-03
DAV:  10    -0.459245697079E+03   -0.38271E-06   -0.32783E-06  2072   0.312E-02
   1 F= -.45924570E+03 E0= -.45924570E+03  d E =-.846995E-12
  in kB     123.10938   117.83785   117.36806     0.00000     0.00000    -0.50544
  external pressure =      119.44 kB  Pullay stress =        0.00 kB

P2 at 12 GPa, as DFT relaxed it:
P1; a 6.130, b 6.134, c 16.872, α 93.3, β 93.8, γ 120.0
Si 0.674 0.427 0.984
Si 0.895 0.991 0.660
Si 0.465 0.562 0.323
Si 0.351 0.766 0.981
Si 0.234 0.654 0.662
Si 0.799 0.230 0.323
Sn 0.569 0.328 0.662
Sn 0.012 0.104 0.982
Hg 0.162 0.925 0.409
Hg 0.101 0.867 0.230
Se 0.896 0.298 0.574
Se 0.400 0.488 0.070
Se 0.043 0.769 0.066
Se 0.534 0.653 0.574
Se 0.180 0.937 0.577
Se 0.683 0.126 0.070
Se 0.566 0.926 0.412
Se 0.977 0.430 0.896
Se 0.343 0.073 0.897
Se 0.164 0.329 0.412
Se 0.760 0.522 0.412
Se 0.626 0.707 0.896
Se 0.101 0.463 0.234
Se 0.600 0.996 0.747
Se 0.234 0.347 0.747
Se 0.505 0.271 0.234
Se 0.699 0.867 0.235
Se 0.955 0.717 0.747
Si has 6 Se at 2.38–2.46 Å; Sn has 6 Se at 2.62–2.64 Å; Hg has 4 Se at 2.47–2.83 Å.

VASP's OSZICAR for P2 at 12 GPa, and the stress from its OUTCAR, to which the script adds a correction for the finite basis (the Pulay stress):
       N       E                     dE             d eps       ncg     rms          rms(c)
DAV:   1    -0.460243683377E+03   -0.46024E+03   -0.56191E+00 13104   0.215E+01    0.354E+00
DAV:   2    -0.459310264935E+03    0.93342E+00   -0.24907E+00 12592   0.120E+01    0.316E+00
DAV:   3    -0.459303245921E+03    0.70190E-02   -0.82943E-01 13384   0.457E+00    0.286E+00
DAV:   4    -0.459310139201E+03   -0.68933E-02   -0.23552E-01 10616   0.174E+00    0.135E+00
DAV:   5    -0.459306090971E+03    0.40482E-02   -0.53018E-02 12984   0.205E+00    0.573E-01
DAV:   6    -0.459307107394E+03   -0.10164E-02   -0.22585E-02 13240   0.108E+00    0.382E-01
DAV:   7    -0.459307528786E+03   -0.42139E-03   -0.54847E-03 11192   0.235E-01    0.166E-01
DAV:   8    -0.459307357657E+03    0.17113E-03   -0.76694E-04 13232   0.240E-01    0.450E-02
DAV:   9    -0.459307385338E+03   -0.27680E-04   -0.53293E-04  9176   0.718E-02    0.411E-02
DAV:  10    -0.459307382052E+03    0.32851E-05   -0.30967E-05  6824   0.613E-02
   1 F= -.45930738E+03 E0= -.45930738E+03  d E =-.570523E-05
  in kB     118.58103   118.71815   119.63467     0.01158    -0.05217     0.03616
  external pressure =      118.98 kB  Pullay stress =        0.00 kB

P3 at 12 GPa, as DFT relaxed it:
P-1; a 6.132, b 6.133, c 16.822, α 93.9, β 92.8, γ 120.0
Si 2i 0.043 0.048 0.658
Si 2i 0.166 0.832 0.000
Si 2i 0.618 0.275 0.340
Sn 2i 0.718 0.387 0.660
Hg 2i 0.483 0.472 0.911
Se 2i 0.319 0.288 0.427
Se 2i 0.474 0.872 0.912
Se 2i 0.074 0.071 0.912
Se 2i 0.668 0.001 0.427
Se 2i 0.623 0.587 0.257
Se 2i 0.884 0.469 0.909
Se 2i 0.051 0.363 0.573
Se 2i 0.101 0.779 0.747
Se 2i 0.257 0.943 0.253
Si has 6 Se at 2.38–2.45 Å; Sn has 6 Se at 2.62–2.64 Å; Hg has 4 Se at 2.47–2.82 Å.

VASP's OSZICAR for P3 at 12 GPa, and the stress from its OUTCAR, to which the script adds a correction for the finite basis (the Pulay stress):
       N       E                     dE             d eps       ncg     rms          rms(c)
DAV:   1    -0.459279477465E+03   -0.45928E+03   -0.57535E+00 12128   0.138E+01    0.442E+00
DAV:   2    -0.459149680312E+03    0.12980E+00   -0.57871E-01 13384   0.677E+00    0.329E+00
DAV:   3    -0.459156138730E+03   -0.64584E-02   -0.29252E-01 13464   0.343E+00    0.123E+00
DAV:   4    -0.459153058111E+03    0.30806E-02   -0.74226E-02 13024   0.226E+00    0.101E+00
DAV:   5    -0.459154053154E+03   -0.99504E-03   -0.86034E-03 12888   0.101E+00    0.616E-01
DAV:   6    -0.459152512866E+03    0.15403E-02   -0.40446E-03 13096   0.644E-01    0.779E-02
DAV:   7    -0.459152709997E+03   -0.19713E-03   -0.22059E-03 12200   0.199E-01    0.160E-01
DAV:   8    -0.459152695183E+03    0.14815E-04   -0.18137E-04 11840   0.622E-02    0.118E-01
DAV:   9    -0.459152654661E+03    0.40522E-04   -0.12000E-05  6016   0.449E-02    0.844E-02
DAV:  10    -0.459152630775E+03    0.23885E-04   -0.15998E-04 11920   0.684E-02    0.229E-02
DAV:  11    -0.459152630343E+03    0.43238E-06   -0.19833E-05  6392   0.257E-02
   1 F= -.45915263E+03 E0= -.45915194E+03  d E =-.138164E-02
  in kB     120.20855   119.42361   119.84936    -0.11280    -0.37790    -0.12352
  external pressure =      119.83 kB  Pullay stress =        0.00 kB

SnSe2 at 12 GPa, as DFT relaxed it:
P-3m1; a 3.691, b 3.691, c 5.492, α 90.0, β 90.0, γ 120.0
Sn 1a 0.000 0.000 0.000
Se 2d 0.667 0.333 0.715
Sn has 6 Se at 2.64 Å.

VASP's OSZICAR for SnSe2 at 12 GPa, and the stress from its OUTCAR, to which the script adds a correction for the finite basis (the Pulay stress):
       N       E                     dE             d eps       ncg     rms          rms(c)
DAV:   1    -0.535653160053E+02   -0.53565E+02   -0.85513E-01  2304   0.857E+00    0.124E+00
DAV:   2    -0.535457587792E+02    0.19557E-01   -0.85418E-02  2480   0.571E+00    0.835E-01
DAV:   3    -0.535478816336E+02   -0.21229E-02   -0.13499E-02  2752   0.100E+00    0.578E-01
DAV:   4    -0.535484320635E+02   -0.55043E-03   -0.20976E-03  2256   0.805E-01    0.924E-02
DAV:   5    -0.535484401203E+02   -0.80568E-05   -0.19518E-04  2416   0.383E-01    0.466E-02
DAV:   6    -0.535484188062E+02    0.21314E-04   -0.91041E-06  2304   0.605E-02    0.550E-03
DAV:   7    -0.535484170601E+02    0.17461E-05   -0.99231E-07  2208   0.119E-02    0.259E-03
DAV:   8    -0.535484158327E+02    0.12274E-05   -0.28531E-07  1712   0.563E-03    0.620E-04
DAV:   9    -0.535484163549E+02   -0.52220E-06   -0.43709E-08  1664   0.193E-03
   1 F= -.53548416E+02 E0= -.53548416E+02  d E =-.119093E-12
  in kB     119.60655   119.60655   119.69189    -0.00000     0.00000    -0.00000
  external pressure =      119.64 kB  Pullay stress =        0.00 kB

HgSe at 12 GPa, as DFT relaxed it:
P3221; a 3.958, b 3.958, c 9.420, α 90.0, β 90.0, γ 120.0
Hg 3b 0.000 0.668 0.833
Se 3a 0.000 0.579 0.333
Hg has 6 Se at 2.54–3.03 Å.

VASP's OSZICAR for HgSe at 12 GPa, and the stress from its OUTCAR, to which the script adds a correction for the finite basis (the Pulay stress):
       N       E                     dE             d eps       ncg     rms          rms(c)
DAV:   1    -0.189254398382E+03   -0.18925E+03   -0.15174E+00  3536   0.104E+01    0.180E+00
DAV:   2    -0.189229270852E+03    0.25128E-01   -0.77953E-02  3968   0.236E+00    0.105E+00
DAV:   3    -0.189225682455E+03    0.35884E-02   -0.26164E-02  3792   0.990E-01    0.204E-01
DAV:   4    -0.189225892831E+03   -0.21038E-03   -0.12906E-03  3936   0.265E-01    0.115E-01
DAV:   5    -0.189225918889E+03   -0.26058E-04   -0.10569E-04  3184   0.651E-02    0.173E-02
DAV:   6    -0.189225914899E+03    0.39892E-05   -0.14735E-05  3472   0.208E-02    0.170E-02
DAV:   7    -0.189225914603E+03    0.29664E-06   -0.17865E-06  2368   0.744E-03
   1 F= -.18922591E+03 E0= -.18922591E+03  d E =-.132728E-11
  in kB     117.39758   117.39758   117.65322     0.00000     0.00000    -0.00000
  external pressure =      117.48 kB  Pullay stress =        0.00 kB

SiSe2 at 12 GPa, as DFT relaxed it:
P-3m1; a 3.378, b 3.378, c 5.481, α 90.0, β 90.0, γ 120.0
Si 1b 0.000 0.000 0.500
Se 2d 0.333 0.667 0.243
Si has 6 Se at 2.40 Å.

VASP's OSZICAR for SiSe2 at 12 GPa, and the stress from its OUTCAR, to which the script adds a correction for the finite basis (the Pulay stress):
       N       E                     dE             d eps       ncg     rms          rms(c)
DAV:   1    -0.379029314788E+02   -0.37903E+02   -0.65861E-01  2656   0.258E+00    0.150E+00
DAV:   2    -0.378938010163E+02    0.91305E-02   -0.42551E-02  2992   0.587E-01    0.110E+00
DAV:   3    -0.378934394793E+02    0.36154E-03   -0.69203E-03  2896   0.241E-01    0.334E-01
DAV:   4    -0.378935153991E+02   -0.75920E-04   -0.66086E-04  2992   0.798E-02    0.541E-02
DAV:   5    -0.378935200277E+02   -0.46286E-05   -0.32419E-05  2800   0.246E-02    0.188E-02
DAV:   6    -0.378935192263E+02    0.80143E-06   -0.46790E-06  3072   0.689E-03
   1 F= -.37893519E+02 E0= -.37893519E+02  d E =-.401341E-15
  in kB     116.59731   116.59731   119.03195    -0.00000    -0.00000    -0.00000
  external pressure =      117.41 kB  Pullay stress =        0.00 kB
